# Thermoelectric transport: Ta3Al5Te12N2, polymorph S3

The nominal charges in Ta3Al5Te12N2 are Ta +5, Al +3, Te -2 and N -3.

Seebeck coefficient from the bands alone at 300 K, by net doping, for S3 with a gap of 0.30 eV, across which heat excites carriers that cancel in it, in μV/K (VASP, r²SCAN without spin–orbit coupling; BoltzTraP2; ± is the largest change with a tenth of the k-points left out)
| State | Carriers | 10¹⁸ per cm³ | 10¹⁹ | 10²⁰ | 10¹⁹, with the rate following the density of states |
| --- | --- | --- | --- | --- | --- |
| S3 | holes (too heavy for band transport) | −229 | +396 ± 2 | +234 | +271 |
| S3 | electrons | −496 | −346 ± 1 | −152 | −333 |

No power factor or zT
Neither is given for holes and electrons, since their scattering wasn't calculated.
